# A search for the first reaction for F1-1: NaCuAgAuO2

Its self-consistent runs, the preliminary ones and those for corrections included. Energies and band edges depend on the cutoff and k-points, and different programs and functionals share no zero
| Program | Functional | Cutoff (eV) | Cell | Å³/atom | k-points | Energy (eV) | Pressure (GPa) | Largest force (eV/Å) |
| --- | --- | --- | --- | --- | --- | --- | --- | --- |
| VASP | r2scan+rvv10 (spin) | 500 | Ag1Au1 | 17.604 | 24 | −68.32530 |  | 0.0000 |
| VASP | r2scan+rvv10 | 600 | Ag1Au1 | 17.096 | 60 | −68.33997 | −0.060 | 0.0000 |
| VASP | r2scan+rvv10 (spin) | 500 | Ag1Au1 | 17.096 | 120 | −68.32110 |  | 0.0000 |
| VASP | r2scan+rvv10 | 500 | Ag1Au1 | 17.096 | 120 | −68.32110 |  | 0.0000 |
| VASP | r2scan+rvv10 | 600 | Ag1Au1 | 17.096 | 275 | −68.34628 | −0.111 | 0.0000 |
| VASP | r2scan+rvv10 (spin) | 500 | Na1Cu1O2 | 11.529 | 36 | −30.13294 |  | 0.0152 |
| VASP | r2scan+rvv10 | 600 | Na1Cu1O2 | 11.053 | 36 | −30.13879 | −0.179 | 0.0189 |
| VASP | r2scan+rvv10 | 600 | Na1Cu1O2 | 11.053 | 164 | −30.13879 | −0.041 | 0.0183 |
| VASP | r2scan+rvv10 | 600 | Na1Cu1O2 | 11.053 | 134 | −30.13877 | −0.040 | 0.0180 |
| VASP | r2scan+rvv10 (spin) | 500 | Cu2O2 | 10.677 | 42 | −35.73753 |  | 0.0055 |
| VASP | r2scan+rvv10 (spin) | 600 | Cu2O2 | 10.638 | 57 | −35.72753 | −0.045 | 0.0028 |
| VASP | r2scan+rvv10 | 500 | Cu2O2 | 10.638 | 86 | −35.61277 |  | 0.0047 |
| VASP | r2scan+rvv10 (spin) | 500 | Cu2O2 | 10.638 | 86 | −35.73979 |  | 0.0046 |
| VASP | r2scan+rvv10 (spin) | 500 | Cu2O2 | 10.638 | 86 | −35.78829 |  | 0.0045 |
| VASP | r2scan+rvv10 (spin) | 500 | Cu4O4 | 10.638 | 48 | −71.57900 |  | 0.0021 |
| VASP | r2scan+rvv10 (spin) | 500 | Cu4O4 | 10.638 | 48 | −71.57279 |  | 0.0023 |
| VASP | r2scan+rvv10 (spin) | 500 | Cu4O4 | 10.638 | 50 | −71.60524 |  | 0.1669 |
| VASP | r2scan+rvv10 (spin) | 500 | Cu2O2 | 10.638 | 95 | −35.73916 |  | 0.0037 |
| VASP | r2scan+rvv10 (spin) | 500 | Cu8O8 | 10.638 | 24 | −143.19536 |  | 0.0030 |
| VASP | r2scan+rvv10 (spin) | 500 | Cu4O4 | 10.638 | 44 | −71.63940 |  | 0.0031 |
| VASP | r2scan+rvv10 (spin) | 500 | Cu2O2 | 10.638 | 88 | −35.73870 |  | 0.0046 |
| VASP | r2scan+rvv10 (spin) | 600 | Cu4O4 | 10.656 | 21 | −71.61367 | 0.122 | 0.0061 |
| VASP | r2scan+rvv10 | 600 | Cu2O2 | 10.626 | 57 | −35.60777 | −0.102 | 0.0118 |
| VASP | r2scan+rvv10 (spin) | 600 | Cu4O4 | 10.656 | 58 | −71.61336 | −0.113 | 0.0073 |
| VASP | r2scan+rvv10 | 600 | Cu2O2 | 10.626 | 694 | −35.60685 | −0.094 | 0.0124 |
| VASP | r2scan+rvv10 (spin) | 500 | Na4H4O4 | 9.516 | 16 | −67.56672 |  | 0.1067 |
| VASP | r2scan+rvv10 | 600 | Na4H4O4 | 9.216 | 12 | −67.60481 | −0.008 | 0.0112 |
| VASP | r2scan+rvv10 | 600 | Na4H4O4 | 9.216 | 45 | −67.60404 | −0.014 | 0.0124 |
| VASP | r2scan+rvv10 (spin) | 500 | Ag4Au3 | 17.611 | 16 | −224.06840 |  | 0.0350 |
| VASP | r2scan+rvv10 | 600 | Ag4Au3 | 17.110 | 21 | −223.78952 | 0.027 | 0.0051 |
| VASP | r2scan+rvv10 (spin) | 500 | Ag4Au3 | 17.110 | 47 | −223.76349 |  | 0.0635 |
| VASP | r2scan+rvv10 | 500 | Ag4Au3 | 17.110 | 47 | −223.76349 |  | 0.0605 |
| VASP | r2scan+rvv10 | 600 | Ag4Au3 | 17.110 | 83 | −223.83519 | −0.193 | 0.0642 |
| VASP | r2scan+rvv10 (spin) | 500 | Ag4Au6 | 17.627 | 8 | −371.96449 |  | 0.0350 |
| VASP | r2scan+rvv10 | 600 | Ag4Au6 | 17.082 | 12 | −372.35796 | 0.161 | 0.0030 |
| VASP | r2scan+rvv10 (spin) | 500 | Ag4Au6 | 17.082 | 28 | −372.26657 |  | 0.0187 |
| VASP | r2scan+rvv10 | 500 | Ag4Au6 | 17.082 | 28 | −372.26657 |  | 0.0211 |
| VASP | r2scan+rvv10 | 600 | Ag4Au6 | 17.082 | 44 | −372.32102 | 0.356 | 0.0327 |
| VASP | r2scan+rvv10 (spin) | 500 | O6Cu5Na1 | 10.673 | 15 | −101.66354 |  | 0.2065 |
| VASP | r2scan+rvv10 (spin) | 600 | O6Cu5Na1 | 10.521 | 21 | −101.65728 | −0.208 | 0.0241 |
| VASP | r2scan+rvv10 | 500 | O6Cu5Na1 | 10.521 | 39 | −101.52733 |  | 0.3139 |
| VASP | r2scan+rvv10 (spin) | 500 | O6Cu5Na1 | 10.521 | 39 | −101.69761 |  | 0.0374 |
| VASP | r2scan+rvv10 (spin) | 500 | O6Cu5Na1 | 10.521 | 39 | −101.77642 |  | 0.2677 |
| VASP | r2scan+rvv10 (spin) | 500 | O6Cu5Na1 | 10.521 | 39 | −101.72303 |  | 0.1696 |
| VASP | r2scan+rvv10 (spin) | 500 | O6Cu5Na1 | 10.521 | 39 | −101.80940 |  | 0.1068 |
| VASP | r2scan+rvv10 (spin) | 500 | O12Cu10Na2 | 10.521 | 21 | −203.59361 |  | 0.1436 |
| VASP | r2scan+rvv10 (spin) | 500 | O12Cu10Na2 | 10.521 | 21 | −203.63420 |  | 0.3627 |
| VASP | r2scan+rvv10 (spin) | 500 | O6Cu5Na1 | 10.521 | 39 | −101.69761 |  | 0.0432 |
| VASP | r2scan+rvv10 (spin) | 600 | O12Cu10Na2 | 10.554 | 12 | −203.63617 | 0.109 | 0.0232 |
| VASP | r2scan+rvv10 (spin) | 600 | O12Cu10Na2 | 10.554 | 55 | −203.63821 | 0.042 | 0.0572 |
